# Thermoelectric transport: MnSnOF6, polymorph S7

The nominal charges in MnSnOF6 are Mn +4, Sn +4, O -2 and F -1.

Seebeck coefficient from the bands alone at 300 K, by net doping, for S7 with a gap of 2.22 eV, in μV/K (VASP, r²SCAN+U without spin–orbit coupling; BoltzTraP2; ± is the largest change with a tenth of the k-points left out)
| State | Carriers | 10¹⁸ per cm³ | 10¹⁹ | 10²⁰ | 10¹⁹, with the rate following the density of states |
| --- | --- | --- | --- | --- | --- |
| S7 | holes | +618 | +420 ± 6 | +226 | +401 |

Flat bands
The electrons of S7 have a mass over 30, so a band's Seebeck coefficient doesn't apply to them.

Spins
U − J is 1.7 eV on Mn d, as fixed by matching HSE06's moment in this compound. The moments were started opposed, as in the lowest of the calculated orders that fit this cell, and the cell ended with 0.0 μB. That state is kept at every temperature.

No power factor or zT
Neither is given for holes and electrons, since their scattering wasn't calculated.
